# Phonons of TaAuO4 in DFT: TaVAu2O6

Calculated with VASP (r²SCAN+rVV10) and phonopy.

## The displacements

| Run | Atom | Displacement (Å) | Energy above the undisplaced cell (meV) | Restoring force over displacement (eV/Å²) | Electronic steps |
| --- | --- | --- | --- | --- | --- |
| 1 | O 1 | −0.0107 0.0127 0.0111 | 4.08 | 16.197 | 12 |
| 2 | O 1 | 0.0107 0.0127 −0.0111 | 5.84 | 23.936 | 12 |
| 3 | O 1 | −0.0112 −0.0125 −0.0108 | 2.65 | 9.607 | 12 |
| 4 | O 7 | −0.0107 0.0127 0.0111 | 3.51 | 13.106 | 12 |
| 5 | O 7 | −0.0112 −0.0125 −0.0108 | 3.98 | 14.753 | 12 |
| 6 | O 25 | −0.0107 0.0127 0.0111 | 5.15 | 21.152 | 12 |
| 7 | O 25 | −0.0112 −0.0125 −0.0108 | 4.27 | 16.546 | 12 |
| 8 | Ta 49 | −0.0107 0.0127 0.0111 | 6.69 | 29.814 | 12 |
| 9 | Ta 49 | −0.0112 −0.0125 −0.0108 | 6.82 | 29.023 | 12 |
| 10 | Au 61 | −0.0107 0.0127 0.0111 | 7.59 | 33.713 | 12 |
| 11 | Au 61 | 0.0107 0.0127 −0.0111 | 10.67 | 49.112 | 12 |
| 12 | Au 61 | −0.0112 −0.0125 −0.0108 | 6.94 | 30.376 | 12 |
| 13 | O 1 | 0.0107 −0.0127 −0.0111 | 4.15 | 16.462 | 12 |
| 14 | O 1 | −0.0107 −0.0127 0.0111 | 5.52 | 24.358 | 12 |
| 15 | O 1 | 0.0112 0.0125 0.0108 | 2.82 | 9.203 | 12 |
| 16 | O 7 | 0.0107 −0.0127 −0.0111 | 3.44 | 13.109 | 12 |
| 17 | O 7 | 0.0112 0.0125 0.0108 | 3.67 | 14.969 | 12 |
| 18 | O 25 | 0.0107 −0.0127 −0.0111 | 5.24 | 22.308 | 12 |
| 19 | O 25 | 0.0112 0.0125 0.0108 | 4.20 | 17.311 | 12 |
| 20 | Ta 49 | 0.0107 −0.0127 −0.0111 | 6.96 | 29.916 | 12 |
| 21 | Ta 49 | 0.0112 0.0125 0.0108 | 6.49 | 29.008 | 12 |
| 22 | Au 61 | 0.0107 −0.0127 −0.0111 | 7.60 | 33.694 | 12 |
| 23 | Au 61 | −0.0107 −0.0127 0.0111 | 10.67 | 49.131 | 12 |
| 24 | Au 61 | 0.0112 0.0125 0.0108 | 6.93 | 30.385 | 12 |

## The run that the report quotes

```
DAV:   6    -0.161673638938E+04   -0.81377E-03   -0.82262E-03 12560   0.394E-01    0.733E-01
DAV:   7    -0.161673642781E+04   -0.38429E-04   -0.12319E-03 11440   0.194E-01    0.173E-01
DAV:   8    -0.161673638585E+04    0.41956E-04   -0.23871E-04 11952   0.108E-01    0.142E-01
DAV:   9    -0.161673636919E+04    0.16666E-04   -0.10928E-04 10192   0.406E-02    0.642E-02
DAV:  10    -0.161673636610E+04    0.30855E-05   -0.12009E-05  7112   0.187E-02    0.187E-02
DAV:  11    -0.161673636184E+04    0.42589E-05   -0.53252E-06  5264   0.216E-02    0.146E-02
DAV:  12    -0.161673636183E+04    0.95897E-08   -0.49394E-06  5336   0.102E-02
   1 F= -.16167364E+04 E0= -.16167364E+04  d E =-.845259E-95
```

```
  FREE ENERGIE OF THE ION-ELECTRON SYSTEM (eV)
  ---------------------------------------------------
  free  energy   TOTEN  =     -1616.73636183 eV

  energy  without entropy=    -1616.73636183  energy(sigma->0) =    -1616.73636183
 POSITION                                       TOTAL-FORCE (eV/Angst)
 -----------------------------------------------------------------------------------
     -1.11324     10.31751     -1.77114        -0.006425     -0.017173      0.011498
      0.62125      3.64487     -7.59878        -0.004372     -0.006938      0.006462
     -3.24632      3.64487     -7.57568        -0.004038     -0.017206      0.007509
     -4.98081      3.64487     -1.74804        -0.008234     -0.003583      0.002994
     -3.24632     -3.02777     -7.57568        -0.005580      0.003719     -0.002188
     -1.11324      3.64487     -1.77114        -0.008092      0.003609      0.001781
     -4.80177      5.00448      2.46893         0.016783     -0.003113      0.004065
     -3.06728     -1.66816     -3.35871        -0.001535     -0.002706      0.004224
     -6.93485     -1.66816     -3.33561         0.011312      0.000230      0.006741
     -3.06728      5.00448     -3.35871         0.007300      0.000873      0.004966
     -6.93485      5.00448     -3.33561        -0.011103      0.001833      0.001008
      0.80029      5.00448     -3.38182         0.028516      0.002665      0.000712
     -2.93337      8.34080     -2.42272        -0.007382      0.000338     -0.004036
     -1.19888      1.66816     -8.25036        -0.020141     -0.002380     -0.006582
      0.93420      8.34080     -2.44582        -0.001952     -0.002884     -0.006784
     -6.80094      1.66816     -2.39962        -0.011367      0.001164     -0.005764
      0.93420      1.66816     -2.44582         0.009749      0.002748     -0.010112
     -2.93337      1.66816     -2.42272        -0.029695      0.001957     -0.009837
     -1.01984      6.98119     -4.03340         0.007551     -0.005712     -0.004700
     -4.88741      6.98119     -4.01030         0.005858     -0.008469     -0.002133
      2.84774      6.98119     -4.05650        -0.090273     -0.049124      0.133144
     -4.88741      0.30855     -4.01030         0.005108     -0.007888     -0.008887
     -2.75433      6.98119      1.79424         0.006959     -0.005102     -0.007434
     -1.01984      0.30855     -4.03340         0.007034     -0.009864     -0.014065
     -6.78497      5.00448      0.42518         0.005884      0.001441     -0.003672
     -5.05048     -1.66816     -5.40246         0.005577      0.001306      0.000827
     -2.91740      5.00448      0.40208         0.000924      0.013420      0.005645
     -5.05048      5.00448     -5.40246         0.004733     -0.001025      0.003603
      2.68466      5.00448     -5.44867        -0.168993     -0.229478      0.080168
     -1.18291      5.00448     -5.42556         0.005733     -0.000173      0.001200
     -6.62190      3.02777      1.81734         0.007534     -0.004110     -0.002485
     -4.88741     -3.64487     -4.01030         0.007310      0.006185     -0.003544
     -2.75433      3.02777      1.79424         0.005067     -0.004214      0.001679
     -4.88741      3.02777     -4.01030         0.003464      0.009521     -0.006965
     -2.75433      9.70041      1.79424         0.003432      0.016547     -0.008086
     -1.01984      3.02777     -4.03340         0.006015      0.016630     -0.012109
     -1.11324     -0.30855     -1.77114        -0.096394     -0.038299      0.132712
     -4.98081     -0.30855     -1.74804        -0.005997      0.004374      0.008183
     -8.84839     -0.30855     -1.72494        -0.004112      0.007598      0.006503
     -4.98081      6.36409     -1.74804        -0.006790      0.004927      0.001262
     -3.24632     -0.30855     -7.57568        -0.004622      0.003441     -0.002636
     -1.11324      6.36409     -1.77114        -0.004670      0.008706      0.003861
     -0.95017      8.34080     -0.37897        -0.009099      0.013161      0.002219
      0.78432      1.66816     -6.20661        -0.004810      0.001352     -0.002033
     -3.08325      1.66816     -6.18351        -0.004432      0.001607     -0.006670
     -4.81774      1.66816     -0.35587        -0.005595     -0.001060      0.000768
     -8.68531      1.66816     -0.33277        -0.004594     -0.000092     -0.001683
     -0.95017      1.66816     -0.37897        -0.163740     -0.204093      0.071247
     -0.92892      8.34080     -2.52949        -0.004231      0.002681      0.006597
      0.80557      1.66816     -8.35713         0.005745     -0.001658      0.009415
     -3.06200      1.66816     -8.33403         0.007030      0.039307      0.036054
     -4.79649      1.66816     -2.50639         0.024661     -0.000229      0.016172
     -8.66406      1.66816     -2.48328        -0.010328     -0.012113      0.020677
     -0.92892      1.66816     -2.52949        -0.017112     -0.046966      0.101984
     -6.80622      5.00448      2.57569         0.002661      0.041246      0.008078
     -5.07173     -1.66816     -3.25195         0.001065     -0.001048     -0.019744
     -2.93865      5.00448      2.55259        -0.009130      0.003856     -0.022364
     -5.07173      5.00448     -3.25195         0.020301      0.000516     -0.012828
      2.66341      5.00448     -3.29815        -0.022529     -0.047073      0.075042
     -1.20416      5.00448     -3.27505        -0.015050     -0.010304     -0.007204
      3.65760      6.65992     -5.82804         0.529313      0.595958     -0.576078
     -5.80136      0.00000      0.03465        -0.005645      0.002169     -0.002442
     -9.66893     -0.00000      0.05776        -0.005702      0.001986     -0.002642
     -0.19929      0.00000     -5.81609        -0.001983     -0.002000      0.006301
     -4.06686     -0.00000     -5.79299        -0.002284     -0.002309      0.006132
     -1.93379      6.67264      0.01155        -0.007756     -0.007730      0.007478
     -1.93379     10.00896      0.01155         0.024997     -0.031372     -0.015972
     -0.19929      3.33632     -5.81609        -0.003525     -0.001389      0.002104
     -4.06686      3.33632     -5.79299         0.000022      0.002097      0.002238
     -5.80136      3.33632      0.03465        -0.000326      0.001479      0.001862
     -4.06686     -3.33632     -5.79299        -0.003138     -0.000872      0.002817
     -1.93379      3.33632      0.01155         0.025136     -0.030892     -0.016252
 -----------------------------------------------------------------------------------
    total drift:                                0.001404      0.000186      0.000355
```

## Frequencies at the wave vectors that the supercell holds, in THz

(0.333, 0.333, 0.000): 1.67 2.19 2.74 3.17 3.55 4.24 4.70 5.00 5.21 6.12 6.69 6.71 7.04 7.68 8.05 8.15 9.58 9.89 10.68 11.04 11.41 12.84 13.33 14.15 14.44 16.11 16.64 17.98 19.37 20.68 21.00 21.61 22.55 23.10 26.88 27.82

(0.000, 0.500, 0.500): 2.12 2.12 2.44 2.44 3.27 3.27 4.10 4.10 5.09 5.09 5.80 5.80 6.88 6.88 7.76 7.76 8.34 8.34 10.15 10.15 11.53 11.53 13.94 13.94 16.35 16.35 16.45 16.45 18.09 18.09 20.80 20.80 21.89 21.89 24.13 24.13

(−0.333, 0.167, 0.500): 2.16 2.16 3.00 3.00 4.27 4.27 4.79 4.79 5.56 5.56 6.54 6.54 7.49 7.49 7.99 7.99 9.39 9.39 10.92 10.92 11.95 11.95 13.40 13.40 15.81 15.81 16.72 16.72 19.54 19.54 21.39 21.39 23.18 23.18 27.37 27.37
